# Vibrations at the zone centre, in DFT: GeRh8Au3, polymorph F2-3 (part 2 of 3)

Calculated with our DFT code (r²SCAN+rVV10), except where a learned potential is named.

GeRh8Au3 is treated as an alloy, with no charges.

## Displaced cells and force constants

```
Rh10 moved by -0.00121 -0.00121 -0.01490; energy -380373.476550
Ge1 0.00000 0.00000 -0.00116
Ge2 0.00000 -0.00001 0.00061
Ge3 0.00000 0.00000 -0.00010
Ge4 0.00003 0.00002 0.00007
Rh1 0.00010 -0.00010 0.00129
Rh2 -0.00006 0.00002 -0.00005
Rh3 -0.00029 0.00007 -0.00149
Rh4 -0.00002 0.00000 0.00022
Rh5 0.00004 0.00000 0.00146
Rh6 -0.00310 -0.00092 -0.03811
Rh7 0.00018 0.00022 -0.01229
Rh8 0.00008 0.00005 0.00072
Rh9 0.00002 -0.00001 -0.00039
Rh10 0.01242 0.01282 0.20016
Rh11 -0.00032 0.00010 -0.00049
Rh12 -0.00003 -0.00003 -0.00084
Rh13 -0.00288 -0.00085 -0.03516
Rh14 -0.00009 -0.00010 0.00129
Rh15 0.00014 0.00011 -0.01205
Rh16 0.00000 0.00000 0.00108
Rh17 -0.00013 -0.00002 -0.00121
Rh18 0.00002 0.00001 -0.00112
Rh19 0.00001 0.00001 0.00093
Rh20 0.00006 -0.00029 -0.00022
Rh21 0.00001 0.00000 -0.00010
Rh22 -0.00077 -0.00313 -0.03690
Rh23 -0.00018 -0.00015 -0.01265
Rh24 0.00000 0.00007 0.00086
Rh25 -0.00001 0.00002 -0.00013
Rh26 -0.00426 -0.00426 -0.00097
Rh27 0.00015 -0.00036 -0.00092
Rh28 0.00001 0.00003 0.00013
Rh29 -0.00089 -0.00305 -0.03862
Rh30 0.00000 -0.00001 0.00010
Rh31 0.00000 -0.00003 0.00022
Rh32 -0.00022 -0.00022 -0.01410
Au1 0.00000 0.00000 0.00016
Au2 0.00000 0.00000 0.00000
Au3 0.00000 -0.00001 0.00005
Au4 0.00000 0.00000 0.00001
Au5 0.00000 0.00000 -0.00014
Au6 0.00000 0.00000 0.00021
Au7 0.00000 0.00000 -0.00014
Au8 0.00000 0.00000 0.00015
Au9 0.00000 0.00000 0.00002
Au10 0.00000 0.00000 -0.00014
Au11 0.00000 0.00000 -0.00010
Au12 -0.00001 0.00001 -0.00013

Rh11 moved by 0.00121 0.00000 0.01495; energy -380373.476430
Ge1 0.00000 0.00000 -0.00121
Ge2 -0.00001 0.00000 0.00027
Ge3 -0.00003 0.00000 -0.00438
Ge4 -0.00002 0.00000 0.00013
Rh1 -0.00001 0.00000 -0.00063
Rh2 0.00000 0.00000 0.00079
Rh3 -0.00004 0.00000 0.00097
Rh4 -0.00001 0.00000 0.00007
Rh5 -0.00001 0.00000 0.00091
Rh6 0.00005 0.00000 -0.00135
Rh7 0.00286 0.00000 0.03569
Rh8 -0.00009 0.00000 0.01308
Rh9 0.00004 0.00000 0.00047
Rh10 0.00032 0.00000 0.00062
Rh11 -0.01208 0.00001 -0.19571
Rh12 0.00026 0.00000 0.00270
Rh13 -0.00016 0.00000 0.01136
Rh14 0.00312 0.00000 0.03592
Rh15 -0.00007 0.00000 -0.00103
Rh16 0.00001 0.00000 0.00092
Rh17 0.00006 0.00000 -0.00063
Rh18 0.00001 0.00000 -0.00091
Rh19 0.00001 0.00000 0.00079
Rh20 0.00003 0.00000 -0.00042
Rh21 0.00000 0.00000 0.00007
Rh22 0.00007 0.00000 0.00072
Rh23 0.00079 0.00000 0.03570
Rh24 0.00020 0.00000 0.01097
Rh25 0.00003 0.00000 0.00047
Rh26 -0.00011 0.00000 0.00062
Rh27 0.00409 0.00000 0.00122
Rh28 -0.00001 0.00000 0.00270
Rh29 0.00016 0.00000 0.01422
Rh30 0.00058 0.00000 0.03591
Rh31 -0.00001 0.00000 0.00029
Rh32 -0.00004 0.00000 -0.00103
Au1 0.00000 0.00000 0.00015
Au2 0.00000 0.00000 0.00004
Au3 0.00000 0.00000 0.00007
Au4 0.00000 0.00000 -0.00005
Au5 0.00000 0.00000 -0.00009
Au6 -0.00001 0.00000 0.00000
Au7 0.00000 0.00000 -0.00016
Au8 0.00000 0.00000 0.00007
Au9 0.00000 0.00000 0.00004
Au10 0.00000 0.00000 -0.00021
Au11 0.00000 0.00000 -0.00009
Au12 0.00001 0.00000 -0.00006

Rh11 moved by -0.00121 0.00000 -0.01495; energy -380373.476820
Ge1 0.00000 0.00000 -0.00123
Ge2 0.00000 0.00000 0.00042
Ge3 0.00003 0.00000 0.00413
Ge4 0.00001 0.00000 0.00055
Rh1 0.00001 0.00000 -0.00042
Rh2 0.00000 0.00000 0.00078
Rh3 0.00004 0.00000 -0.00255
Rh4 0.00001 0.00000 0.00003
Rh5 0.00001 0.00000 0.00061
Rh6 -0.00005 0.00000 0.00216
Rh7 -0.00328 0.00000 -0.03810
Rh8 0.00012 0.00000 -0.01307
Rh9 -0.00004 0.00000 -0.00120
Rh10 -0.00034 0.00000 -0.00067
Rh11 0.01206 -0.00001 0.19617
Rh12 -0.00026 0.00000 -0.00252
Rh13 0.00013 0.00000 -0.01154
Rh14 -0.00272 0.00000 -0.03299
Rh15 0.00007 0.00000 0.00103
Rh16 -0.00001 0.00000 0.00114
Rh17 -0.00005 0.00000 -0.00042
Rh18 -0.00001 0.00000 -0.00106
Rh19 -0.00001 0.00000 0.00078
Rh20 -0.00003 0.00000 -0.00008
Rh21 0.00000 0.00000 0.00003
Rh22 -0.00007 0.00000 -0.00074
Rh23 -0.00076 0.00000 -0.03809
Rh24 -0.00018 0.00000 -0.01079
Rh25 -0.00003 0.00000 -0.00120
Rh26 0.00010 0.00000 -0.00067
Rh27 -0.00407 0.00000 -0.00130
Rh28 0.00001 0.00000 -0.00252
Rh29 -0.00019 0.00000 -0.01504
Rh30 -0.00059 0.00000 -0.03300
Rh31 0.00002 0.00000 0.00034
Rh32 0.00004 0.00000 0.00103
Au1 0.00000 0.00000 0.00016
Au2 0.00000 0.00000 -0.00004
Au3 0.00000 0.00000 0.00008
Au4 0.00000 0.00000 0.00009
Au5 0.00000 0.00000 -0.00016
Au6 0.00001 0.00000 0.00046
Au7 0.00000 0.00000 -0.00017
Au8 0.00000 0.00000 0.00008
Au9 0.00000 0.00000 -0.00004
Au10 0.00000 0.00000 -0.00005
Au11 0.00000 0.00000 -0.00016
Au12 -0.00001 0.00000 -0.00022

Rh12 moved by 0.00121 0.00121 0.01490; energy -380373.476959
Ge1 0.00000 0.00001 -0.00140
Ge2 0.00000 0.00000 0.00036
Ge3 0.00183 -0.00097 0.01882
Ge4 0.00000 -0.00001 0.00027
Rh1 0.00000 0.00000 0.00005
Rh2 0.00000 0.00000 0.00081
Rh3 -0.00001 0.00001 -0.00082
Rh4 0.00001 0.00000 0.00012
Rh5 0.00001 -0.00001 0.00062
Rh6 0.00002 0.00004 0.00112
Rh7 0.00007 -0.00005 -0.00147
Rh8 0.00201 0.00110 0.03406
Rh9 -0.00017 0.00022 0.00737
Rh10 0.00003 0.00003 0.00094
Rh11 0.00025 0.00000 0.00284
Rh12 -0.00909 -0.01396 -0.15419
Rh13 -0.00005 -0.00004 -0.00168
Rh14 -0.00011 0.00017 0.00945
Rh15 -0.00002 -0.00003 -0.00065
Rh16 -0.00001 0.00001 0.00098
Rh17 0.00001 0.00004 -0.00058
Rh18 0.00000 0.00001 -0.00061
Rh19 0.00000 0.00001 0.00079
Rh20 0.00001 -0.00005 -0.00051
Rh21 0.00000 -0.00001 -0.00011
Rh22 0.00004 -0.00001 -0.00019
Rh23 0.00014 0.00004 0.00027
Rh24 0.00065 0.00270 0.03086
Rh25 0.00016 -0.00014 -0.00712
Rh26 -0.00003 -0.00001 -0.00003
Rh27 -0.00010 0.00023 0.00040
Rh28 0.00547 0.00542 -0.01184
Rh29 -0.00007 -0.00004 -0.00042
Rh30 -0.00004 0.00005 0.01313
Rh31 -0.00098 0.00512 0.05774
Rh32 -0.00002 0.00002 0.00018
Au1 0.00000 0.00001 0.00041
Au2 0.00000 -0.00001 0.00002
Au3 0.00000 0.00001 0.00010
Au4 0.00000 0.00002 0.00020
Au5 0.00000 -0.00002 -0.00035
Au6 -0.00006 -0.00002 -0.00030
Au7 0.00001 -0.00001 -0.00050
Au8 0.00000 0.00000 -0.00003
Au9 0.00000 0.00001 0.00002
Au10 0.00000 -0.00002 -0.00030
Au11 0.00000 0.00002 0.00000
Au12 0.00006 0.00010 0.00119

Rh12 moved by -0.00121 -0.00121 -0.01490; energy -380373.476885
Ge1 0.00000 0.00000 -0.00105
Ge2 0.00000 0.00000 0.00034
Ge3 -0.00152 0.00090 -0.01766
Ge4 0.00000 0.00001 0.00042
Rh1 0.00000 0.00000 -0.00111
Rh2 0.00000 0.00000 0.00075
Rh3 0.00002 0.00000 -0.00075
Rh4 -0.00001 0.00000 -0.00001
Rh5 -0.00001 0.00000 0.00093
Rh6 -0.00002 -0.00004 -0.00035
Rh7 -0.00006 0.00006 0.00147
Rh8 -0.00238 -0.00110 -0.03645
Rh9 0.00016 -0.00019 -0.00809
Rh10 -0.00003 -0.00003 -0.00103
Rh11 -0.00027 0.00001 -0.00236
Rh12 0.00921 0.01385 0.15605
Rh13 0.00005 0.00004 0.00174
Rh14 0.00009 -0.00019 -0.00956
Rh15 0.00002 0.00003 0.00063
Rh16 0.00001 -0.00001 0.00108
Rh17 -0.00001 -0.00005 -0.00046
Rh18 0.00000 -0.00001 -0.00136
Rh19 0.00000 -0.00001 0.00076
Rh20 -0.00001 0.00005 0.00002
Rh21 0.00000 0.00001 0.00022
Rh22 -0.00005 0.00001 0.00021
Rh23 -0.00014 -0.00004 -0.00041
Rh24 -0.00063 -0.00312 -0.03303
Rh25 -0.00019 0.00014 0.00631
Rh26 0.00003 0.00000 -0.00003
Rh27 0.00010 -0.00024 -0.00035
Rh28 -0.00537 -0.00541 0.01205
Rh29 0.00007 0.00004 -0.00007
Rh30 0.00000 -0.00008 -0.01294
Rh31 0.00092 -0.00451 -0.05501
Rh32 0.00002 -0.00001 -0.00022
Au1 0.00000 -0.00002 -0.00009
Au2 0.00000 0.00001 -0.00001
Au3 0.00000 -0.00001 0.00006
Au4 0.00000 -0.00002 -0.00015
Au5 0.00000 0.00002 0.00012
Au6 0.00006 0.00001 0.00080
Au7 0.00000 0.00001 0.00018
Au8 0.00000 -0.00001 0.00018
Au9 0.00000 -0.00001 -0.00001
Au10 0.00000 0.00001 0.00003
Au11 0.00000 -0.00002 -0.00025
Au12 -0.00006 -0.00010 -0.00152

Rh13 moved by 0.00121 0.00000 0.01495; energy -380373.476748
Ge1 0.00000 0.00000 -0.00121
Ge2 0.00000 0.00000 0.00000
Ge3 0.00000 0.00000 0.00115
Ge4 0.00002 0.00000 0.00022
Rh1 -0.00003 0.00000 -0.00154
Rh2 0.00001 0.00000 0.00131
Rh3 0.00001 0.00000 -0.00157
Rh4 0.00001 0.00000 0.00001
Rh5 -0.00002 0.00000 0.00106
Rh6 -0.00022 0.00000 0.01103
Rh7 0.00352 0.00000 0.04080
Rh8 0.00003 0.00000 -0.00124
Rh9 -0.00002 0.00000 -0.00058
Rh10 0.00289 0.00000 0.03530
Rh11 -0.00013 0.00000 0.01182
Rh12 -0.00006 0.00000 -0.00156
Rh13 -0.01294 0.00002 -0.20361
Rh14 0.00034 0.00000 0.00109
Rh15 0.00032 0.00000 0.00079
Rh16 -0.00001 0.00000 0.00107
Rh17 -0.00005 0.00000 -0.00154
Rh18 0.00000 0.00000 -0.00093
Rh19 0.00000 0.00000 0.00132
Rh20 0.00009 0.00000 0.00086
Rh21 0.00000 0.00000 0.00001
Rh22 0.00013 0.00000 0.01371
Rh23 0.00086 0.00000 0.04079
Rh24 0.00004 0.00000 0.00033
Rh25 0.00001 0.00000 -0.00059
Rh26 0.00083 0.00000 0.03531
Rh27 0.00020 0.00000 0.01407
Rh28 -0.00004 0.00000 -0.00156
Rh29 0.00437 0.00000 0.00072
Rh30 -0.00010 0.00000 0.00109
Rh31 0.00002 0.00000 0.00139
Rh32 -0.00008 0.00000 0.00079
Au1 0.00000 0.00000 0.00014
Au2 0.00000 0.00000 -0.00001
Au3 0.00000 0.00000 0.00009
Au4 0.00000 0.00000 0.00008
Au5 0.00000 0.00000 -0.00012
Au6 0.00001 0.00000 0.00015
Au7 0.00000 0.00000 -0.00016
Au8 0.00000 0.00000 0.00009
Au9 0.00000 0.00000 -0.00001
Au10 0.00000 0.00000 -0.00019
Au11 0.00000 0.00000 -0.00013
Au12 -0.00001 0.00000 -0.00003

Rh13 moved by -0.00121 0.00000 -0.01495; energy -380373.476370
Ge1 0.00000 0.00000 -0.00123
Ge2 0.00000 0.00000 0.00069
Ge3 0.00000 0.00000 -0.00143
Ge4 -0.00003 0.00000 0.00047
Rh1 0.00003 0.00000 0.00047
Rh2 -0.00001 0.00000 0.00025
Rh3 0.00000 0.00000 -0.00002
Rh4 -0.00001 0.00000 0.00010
Rh5 0.00002 0.00000 0.00049
Rh6 0.00020 0.00000 -0.01063
Rh7 -0.00310 0.00000 -0.03847
Rh8 -0.00004 0.00000 0.00107
Rh9 0.00002 0.00000 -0.00013
Rh10 -0.00330 0.00000 -0.03771
Rh11 0.00016 0.00000 -0.01108
Rh12 0.00005 0.00000 0.00187
Rh13 0.01294 -0.00002 0.20352
Rh14 -0.00033 0.00000 -0.00064
Rh15 -0.00033 0.00000 -0.00068
Rh16 0.00001 0.00000 0.00100
Rh17 0.00005 0.00000 0.00047
Rh18 0.00000 0.00000 -0.00105
Rh19 0.00000 0.00000 0.00025
Rh20 -0.00009 0.00000 -0.00141
Rh21 0.00000 0.00000 0.00010
Rh22 -0.00015 0.00000 -0.01398
Rh23 -0.00088 0.00000 -0.03847
Rh24 -0.00004 0.00000 -0.00048
Rh25 -0.00001 0.00000 -0.00013
Rh26 -0.00082 0.00000 -0.03770
Rh27 -0.00017 0.00000 -0.01377
Rh28 0.00004 0.00000 0.00187
Rh29 -0.00438 0.00000 -0.00126
Rh30 0.00010 0.00000 -0.00064
Rh31 -0.00002 0.00000 -0.00090
Rh32 0.00008 0.00000 -0.00068
Au1 0.00000 0.00000 0.00017
Au2 0.00000 0.00000 0.00001
Au3 0.00000 0.00000 0.00006
Au4 0.00000 0.00000 -0.00004
Au5 0.00000 0.00000 -0.00012
Au6 -0.00001 0.00000 0.00029
Au7 0.00000 0.00000 -0.00016
Au8 0.00000 0.00000 0.00006
Au9 0.00000 0.00000 0.00001
Au10 0.00000 0.00000 -0.00007
Au11 0.00000 0.00000 -0.00013
Au12 0.00001 0.00000 -0.00027

Rh14 moved by 0.00121 0.00121 0.01490; energy -380373.476718
Ge1 0.00001 0.00000 -0.00123
Ge2 0.00000 0.00000 0.00042
Ge3 0.00015 0.00004 -0.00079
Ge4 0.00001 -0.00001 0.00050
Rh1 -0.00006 -0.00004 -0.00122
Rh2 -0.00001 -0.00002 0.00094
Rh3 -0.00001 0.00005 -0.00059
Rh4 0.00000 0.00000 0.00014
Rh5 0.00002 0.00000 0.00083
Rh6 -0.00005 -0.00007 -0.00034
Rh7 -0.00015 -0.00013 0.01104
Rh8 0.00354 0.00089 0.04487
Rh9 -0.00006 -0.00007 -0.00187
Rh10 0.00009 0.00010 -0.00112
Rh11 0.00271 0.00061 0.03336
Rh12 -0.00009 0.00019 0.00989
Rh13 0.00032 -0.00010 0.00096
Rh14 -0.01257 -0.01310 -0.20602
Rh15 0.00004 0.00005 0.00064
Rh16 0.00000 -0.00001 0.00094
Rh17 -0.00001 0.00002 -0.00044
Rh18 -0.00001 -0.00001 -0.00101
Rh19 0.00000 0.00003 0.00083
Rh20 0.00007 -0.00003 -0.00048
Rh21 0.00000 0.00001 0.00002
Rh22 -0.00008 -0.00007 -0.00119
Rh23 0.00016 0.00018 0.01473
Rh24 0.00070 0.00380 0.04178
Rh25 0.00008 0.00002 0.00114
Rh26 0.00001 0.00000 0.00013
Rh27 0.00093 0.00291 0.03749
Rh28 0.00008 0.00000 0.01330
Rh29 -0.00011 0.00034 0.00033
Rh30 0.00424 0.00425 0.00275
Rh31 0.00002 0.00021 -0.00097
Rh32 0.00000 0.00000 0.00055
Au1 0.00000 -0.00001 0.00016
Au2 0.00000 0.00000 0.00002
Au3 0.00000 0.00000 0.00008
Au4 0.00000 0.00000 0.00002
Au5 0.00000 0.00001 -0.00006
Au6 0.00001 0.00000 0.00017
Au7 0.00000 0.00001 -0.00020
Au8 0.00000 0.00000 0.00008
Au9 0.00000 0.00000 -0.00005
Au10 0.00000 0.00000 -0.00009
Au11 0.00000 -0.00001 -0.00017
Au12 0.00000 -0.00003 -0.00027

Rh14 moved by -0.00121 -0.00121 -0.01490; energy -380373.476351
Ge1 0.00000 0.00000 -0.00122
Ge2 0.00000 -0.00001 0.00027
Ge3 -0.00015 -0.00004 0.00047
Ge4 -0.00001 0.00001 0.00020
Rh1 0.00006 0.00005 0.00013
Rh2 0.00002 0.00002 0.00063
Rh3 0.00001 -0.00005 -0.00099
Rh4 0.00000 0.00000 -0.00003
Rh5 -0.00002 0.00000 0.00073
Rh6 0.00005 0.00007 0.00105
Rh7 0.00012 0.00011 -0.01142
Rh8 -0.00312 -0.00090 -0.04234
Rh9 0.00006 0.00006 0.00117
Rh10 -0.00009 -0.00009 0.00096
Rh11 -0.00311 -0.00059 -0.03533
Rh12 0.00011 -0.00017 -0.00911
Rh13 -0.00034 0.00010 -0.00076
Rh14 0.01258 0.01305 0.20620
Rh15 -0.00005 -0.00005 -0.00061
Rh16 0.00000 0.00001 0.00113
Rh17 0.00001 -0.00002 -0.00064
Rh18 0.00001 0.00001 -0.00095
Rh19 0.00000 -0.00003 0.00074
Rh20 -0.00007 0.00003 -0.00002
Rh21 0.00000 -0.00001 0.00009
Rh22 0.00008 0.00007 0.00121
Rh23 -0.00017 -0.00020 -0.01509
Rh24 -0.00074 -0.00335 -0.03979
Rh25 -0.00008 -0.00002 -0.00190
Rh26 -0.00001 0.00000 -0.00018
Rh27 -0.00092 -0.00331 -0.03986
Rh28 -0.00005 0.00003 -0.01278
Rh29 0.00010 -0.00035 -0.00072
Rh30 -0.00426 -0.00425 -0.00215
Rh31 -0.00002 -0.00021 0.00144
Rh32 0.00000 0.00001 -0.00056
Au1 0.00000 0.00001 0.00015
Au2 0.00000 -0.00001 -0.00002
Au3 0.00000 0.00000 0.00008
Au4 0.00000 0.00000 0.00003
Au5 0.00000 -0.00001 -0.00019
Au6 -0.00001 0.00000 0.00028
Au7 0.00000 -0.00001 -0.00012
Au8 0.00000 0.00000 0.00007
Au9 0.00000 0.00000 0.00005
Au10 0.00000 0.00000 -0.00018
Au11 0.00000 0.00001 -0.00009
Au12 0.00000 0.00002 -0.00004

Rh15 moved by 0.00121 0.00121 0.01490; energy -380373.476462
Ge1 0.00000 0.00001 -0.00103
Ge2 -0.00004 0.00002 0.00076
Ge3 0.00000 0.00001 0.00003
Ge4 0.00002 0.00018 -0.00081
Rh1 0.00021 -0.00018 0.00843
Rh2 -0.00004 -0.00005 0.00024
Rh3 0.00289 0.00076 0.03657
Rh4 0.00001 0.00000 0.00018
Rh5 0.00024 0.00001 0.00035
Rh6 0.00325 0.00096 0.03951
Rh7 0.00006 0.00003 -0.00151
Rh8 -0.00001 0.00007 -0.00006
Rh9 0.00000 -0.00002 -0.00037
Rh10 -0.00014 -0.00010 0.01211
Rh11 -0.00007 -0.00004 -0.00082
Rh12 -0.00002 -0.00003 -0.00049
Rh13 0.00033 -0.00008 0.00073
Rh14 0.00004 0.00005 0.00086
Rh15 -0.01248 -0.01311 -0.20608
Rh16 0.00000 0.00002 0.00133
Rh17 -0.00001 0.00006 0.01198
Rh18 0.00001 0.00000 -0.00117
Rh19 0.00000 -0.00001 0.00084
Rh20 0.00087 0.00351 0.04593
Rh21 0.00000 -0.00001 -0.00035
Rh22 0.00053 0.00326 0.03648
Rh23 0.00004 0.00005 0.00047
Rh24 0.00002 -0.00002 -0.00002
Rh25 0.00002 0.00000 -0.00007
Rh26 0.00022 0.00021 0.01408
Rh27 -0.00005 -0.00009 -0.00099
Rh28 0.00001 -0.00002 0.00036
Rh29 -0.00010 0.00031 0.00063
Rh30 -0.00001 0.00000 0.00082
Rh31 -0.00002 0.00002 0.00003
Rh32 0.00420 0.00421 0.00115
Au1 0.00000 0.00000 0.00016
Au2 0.00000 0.00000 -0.00002
Au3 0.00000 0.00000 0.00005
Au4 0.00000 0.00000 0.00003
Au5 0.00000 0.00000 -0.00010
Au6 0.00000 0.00000 0.00021
Au7 0.00000 0.00000 -0.00016
Au8 0.00000 0.00000 0.00011
Au9 0.00000 0.00000 0.00000
Au10 0.00000 0.00000 -0.00013
Au11 0.00000 0.00000 -0.00015
Au12 0.00000 0.00000 -0.00010

Rh15 moved by -0.00121 -0.00121 -0.01490; energy -380373.476609
Ge1 0.00001 -0.00001 -0.00141
Ge2 0.00004 -0.00002 -0.00008
Ge3 0.00000 -0.00001 -0.00032
Ge4 -0.00003 -0.00018 0.00160
Rh1 -0.00023 0.00016 -0.00993
Rh2 0.00004 0.00005 0.00132
Rh3 -0.00330 -0.00072 -0.04034
Rh4 -0.00001 0.00000 -0.00008
Rh5 -0.00025 -0.00002 0.00125
Rh6 -0.00287 -0.00098 -0.03656
Rh7 -0.00007 -0.00004 0.00152
Rh8 0.00002 -0.00007 -0.00013
Rh9 0.00001 0.00002 -0.00034
Rh10 0.00016 0.00013 -0.01179
Rh11 0.00007 0.00004 0.00123
Rh12 0.00002 0.00003 0.00080
Rh13 -0.00032 0.00008 -0.00073
Rh14 -0.00004 -0.00005 -0.00039
Rh15 0.01251 0.01311 0.20632
Rh16 0.00000 -0.00003 0.00075
Rh17 -0.00002 -0.00009 -0.01328
Rh18 -0.00001 0.00000 -0.00083
Rh19 0.00000 0.00000 0.00078
Rh20 -0.00084 -0.00396 -0.04907
Rh21 0.00000 0.00001 0.00045
Rh22 -0.00056 -0.00284 -0.03398
Rh23 -0.00004 -0.00005 -0.00052
Rh24 -0.00002 0.00002 -0.00009
Rh25 -0.00002 0.00000 -0.00065
Rh26 -0.00019 -0.00020 -0.01384
Rh27 0.00005 0.00009 0.00097
Rh28 -0.00001 0.00002 -0.00005
Rh29 0.00010 -0.00030 -0.00132
Rh30 0.00000 0.00000 -0.00029
Rh31 0.00002 -0.00002 0.00047
Rh32 -0.00421 -0.00420 -0.00124
Au1 0.00000 0.00000 0.00016
Au2 0.00000 0.00000 0.00002
Au3 0.00000 0.00000 0.00011
Au4 0.00000 0.00000 0.00001
Au5 0.00000 0.00000 -0.00015
Au6 0.00000 0.00000 0.00023
Au7 0.00000 0.00000 -0.00017
Au8 0.00000 0.00000 0.00005
Au9 0.00000 0.00000 0.00001
Au10 0.00000 0.00000 -0.00013
Au11 0.00000 0.00000 -0.00011
Au12 0.00000 0.00000 -0.00021

Rh16 moved by 0.00121 0.00000 0.01495; energy -380373.475949
Ge1 0.00018 0.00000 0.00897
Ge2 0.00239 0.00000 -0.01681
Ge3 0.00000 0.00000 -0.00012
Ge4 0.00039 0.00000 0.01583
Rh1 -0.00011 0.00000 -0.00046
Rh2 -0.00036 0.00000 0.05912
Rh3 -0.00002 0.00000 -0.00222
Rh4 -0.00073 0.00000 0.06020
Rh5 0.00040 0.00000 0.02190
Rh6 0.00001 0.00000 0.00060
Rh7 -0.00001 0.00000 -0.00005
Rh8 0.00001 0.00000 -0.00005
Rh9 0.00000 0.00000 -0.00025
Rh10 0.00000 0.00000 -0.00006
Rh11 0.00001 0.00000 0.00009
Rh12 -0.00001 0.00000 0.00010
Rh13 -0.00001 0.00000 0.00006
Rh14 0.00000 0.00000 0.00018
Rh15 0.00000 0.00000 0.00029
Rh16 -0.01196 0.00002 -0.28433
Rh17 -0.00008 0.00000 -0.00046
Rh18 -0.00016 0.00000 0.01600
Rh19 0.00457 0.00000 0.05914
Rh20 -0.00001 0.00000 0.00176
Rh21 0.00541 0.00000 0.06019
Rh22 0.00000 0.00000 -0.00064
Rh23 0.00001 0.00000 -0.00005
Rh24 0.00000 0.00000 0.00001
Rh25 0.00000 0.00000 -0.00025
Rh26 0.00000 0.00000 -0.00006
Rh27 0.00000 0.00000 0.00012
Rh28 0.00001 0.00000 0.00010
Rh29 0.00000 0.00000 -0.00006
Rh30 -0.00001 0.00000 0.00018
Rh31 0.00000 0.00000 0.00022
Rh32 0.00003 0.00000 0.00029
Au1 0.00000 0.00000 0.00013
Au2 0.00000 0.00000 0.00005
Au3 -0.00003 0.00000 0.00041
Au4 0.00001 0.00000 0.00028
Au5 0.00000 0.00000 -0.00014
Au6 0.00000 0.00000 0.00023
Au7 0.00000 0.00000 -0.00018
Au8 0.00008 0.00000 0.00041
Au9 0.00000 0.00000 0.00006
Au10 0.00001 0.00000 -0.00041
Au11 0.00000 0.00000 -0.00014
Au12 0.00000 0.00000 -0.00015

Rh16 moved by -0.00121 0.00000 -0.01495; energy -380373.475955
Ge1 -0.00020 0.00000 -0.01189
Ge2 -0.00240 0.00000 0.01741
Ge3 0.00000 0.00000 -0.00017
Ge4 -0.00036 0.00000 -0.01513
Rh1 0.00011 0.00000 -0.00053
Rh2 0.00028 0.00000 -0.05514
Rh3 0.00001 0.00000 0.00061
Rh4 0.00078 0.00000 -0.06236
Rh5 -0.00036 0.00000 -0.01978
Rh6 -0.00001 0.00000 0.00010
Rh7 0.00001 0.00000 -0.00005
Rh8 -0.00001 0.00000 -0.00014
Rh9 0.00000 0.00000 -0.00044
Rh10 0.00000 0.00000 0.00004
Rh11 -0.00001 0.00000 0.00031
Rh12 0.00001 0.00000 0.00020
Rh13 0.00001 0.00000 -0.00002
Rh14 0.00000 0.00000 0.00037
Rh15 0.00000 0.00000 -0.00029
Rh16 0.01198 -0.00002 0.28599
Rh17 0.00008 0.00000 -0.00053
Rh18 0.00012 0.00000 -0.01803
Rh19 -0.00402 0.00000 -0.05513
Rh20 0.00001 0.00000 -0.00224
Rh21 -0.00593 0.00000 -0.06238
Rh22 0.00000 0.00000 0.00066
Rh23 -0.00001 0.00000 -0.00005
Rh24 0.00000 0.00000 -0.00017
Rh25 0.00000 0.00000 -0.00045
Rh26 0.00000 0.00000 0.00004
Rh27 0.00000 0.00000 -0.00013
Rh28 -0.00001 0.00000 0.00020
Rh29 0.00000 0.00000 -0.00041
Rh30 0.00001 0.00000 0.00037
Rh31 0.00000 0.00000 0.00029
Rh32 -0.00002 0.00000 -0.00029
Au1 0.00000 0.00000 0.00018
Au2 0.00000 0.00000 -0.00004
Au3 0.00003 0.00000 -0.00028
Au4 -0.00001 0.00000 -0.00024
Au5 0.00000 0.00000 -0.00011
Au6 0.00000 0.00000 0.00021
Au7 0.00000 0.00000 -0.00015
Au8 -0.00008 0.00000 -0.00028
Au9 0.00000 0.00000 -0.00004
Au10 -0.00001 0.00000 0.00017
Au11 0.00000 0.00000 -0.00012
Au12 0.00000 0.00000 -0.00015

Rh18 moved by 0.00121 0.00000 0.01495; energy -380373.476933
Ge1 -0.00001 0.00000 -0.00907
Ge2 0.00003 0.00000 0.00008
Ge3 -0.00002 0.00000 -0.00135
Ge4 0.00000 0.00000 -0.00260
Rh1 0.00001 0.00000 -0.00017
Rh2 -0.00013 0.00000 0.00609
Rh3 -0.00001 0.00000 0.00015
Rh4 -0.00109 0.00000 0.03812
Rh5 -0.00001 0.00000 -0.00191
Rh6 0.00001 0.00000 0.00001
Rh7 -0.00001 0.00000 -0.00012
Rh8 0.00000 0.00000 -0.00025
Rh9 0.00005 0.00000 0.00006
Rh10 -0.00002 0.00000 0.00013
Rh11 0.00001 0.00000 0.00027
Rh12 0.00000 0.00000 0.00053
Rh13 0.00000 0.00000 0.00008
Rh14 -0.00001 0.00000 0.00024
Rh15 0.00001 0.00000 -0.00018
Rh16 -0.00012 0.00000 0.01825
Rh17 0.00001 0.00000 -0.00017
Rh18 -0.00370 0.00001 -0.16210
Rh19 0.00049 0.00000 0.00609
Rh20 0.00001 0.00000 -0.00086
Rh21 0.00356 0.00000 0.03814
Rh22 0.00000 0.00000 0.00026
Rh23 0.00000 0.00000 -0.00012
Rh24 0.00000 0.00000 -0.00009
Rh25 0.00000 0.00000 0.00006
Rh26 -0.00001 0.00000 0.00013
Rh27 0.00000 0.00000 -0.00005
Rh28 0.00001 0.00000 0.00053
Rh29 0.00001 0.00000 -0.00025
Rh30 -0.00001 0.00000 0.00024
Rh31 -0.00001 0.00000 0.00099
Rh32 0.00000 0.00000 -0.00018
Au1 -0.00003 0.00000 -0.00048
Au2 -0.00003 0.00000 -0.00013
Au3 -0.00107 0.00000 0.03383
Au4 -0.00025 0.00000 -0.00031
Au5 -0.00002 0.00000 0.00006
Au6 0.00002 0.00000 0.00040
Au7 0.00003 0.00000 0.00102
Au8 0.00221 0.00000 0.03382
Au9 0.00004 0.00000 -0.00013
Au10 0.00001 0.00000 0.00106
Au11 0.00004 0.00000 0.00006
Au12 -0.00001 0.00000 -0.00021

Rh18 moved by -0.00121 0.00000 -0.01495; energy -380373.476834
Ge1 0.00010 0.00000 0.00665
Ge2 -0.00001 0.00000 0.00083
Ge3 0.00002 0.00000 0.00107
Ge4 0.00000 0.00000 0.00326
Rh1 -0.00001 0.00000 -0.00087
Rh2 0.00012 0.00000 -0.00452
Rh3 0.00001 0.00000 -0.00170
Rh4 0.00106 0.00000 -0.03618
Rh5 0.00001 0.00000 0.00345
Rh6 -0.00001 0.00000 0.00067
Rh7 0.00001 0.00000 0.00003
Rh8 0.00000 0.00000 0.00004
Rh9 -0.00005 0.00000 -0.00078
Rh10 0.00002 0.00000 -0.00016
Rh11 -0.00001 0.00000 0.00012
Rh12 0.00000 0.00000 -0.00023
Rh13 0.00000 0.00000 -0.00004
Rh14 0.00001 0.00000 0.00030
Rh15 -0.00001 0.00000 0.00016
Rh16 0.00015 0.00000 -0.01578
Rh17 -0.00001 0.00000 -0.00087
Rh18 0.00353 -0.00001 0.15996
Rh19 -0.00046 0.00000 -0.00452
Rh20 -0.00001 0.00000 0.00036
Rh21 -0.00323 0.00000 -0.03617
Rh22 0.00000 0.00000 -0.00020
Rh23 0.00000 0.00000 0.00003
Rh24 0.00000 0.00000 -0.00006
Rh25 -0.00001 0.00000 -0.00079
Rh26 0.00001 0.00000 -0.00015
Rh27 0.00000 0.00000 0.00006
Rh28 -0.00001 0.00000 -0.00023
Rh29 -0.00001 0.00000 -0.00025
Rh30 0.00001 0.00000 0.00030
Rh31 0.00001 0.00000 -0.00049
Rh32 0.00000 0.00000 0.00016
Au1 0.00003 0.00000 0.00079
Au2 0.00002 0.00000 0.00017
Au3 0.00112 0.00000 -0.03571
Au4 0.00026 0.00000 0.00018
Au5 0.00002 0.00000 -0.00033
Au6 -0.00002 0.00000 0.00005
Au7 -0.00002 0.00000 -0.00135
Au8 -0.00254 0.00000 -0.03572
Au9 -0.00004 0.00000 0.00017
Au10 -0.00001 0.00000 -0.00130
Au11 -0.00004 0.00000 -0.00033
Au12 0.00002 0.00000 -0.00008

Rh20 moved by 0.00121 0.00000 0.01495; energy -380373.476573
Ge1 0.00000 0.00000 -0.00064
Ge2 0.00002 0.00000 0.00070
Ge3 0.00001 0.00000 -0.00005
Ge4 0.00039 0.00000 0.02210
Rh1 0.00106 0.00000 0.03159
Rh2 -0.00020 0.00000 -0.00026
Rh3 0.00478 0.00000 -0.00085
Rh4 -0.00002 0.00000 -0.00010
Rh5 0.00028 0.00000 0.00906
Rh6 0.00027 0.00000 0.01188
Rh7 -0.00002 0.00000 -0.00072
Rh8 0.00000 0.00000 0.00053
Rh9 0.00000 0.00000 -0.00042
Rh10 -0.00006 0.00000 -0.00015
Rh11 0.00003 0.00000 0.00000
Rh12 0.00001 0.00000 -0.00012
Rh13 0.00009 0.00000 0.00117
Rh14 0.00007 0.00000 0.00002
Rh15 0.00085 0.00000 0.04918
Rh16 -0.00001 0.00000 0.00304
Rh17 0.00183 0.00000 0.03158
Rh18 0.00001 0.00000 -0.00161
Rh19 0.00004 0.00000 -0.00026
Rh20 -0.01344 0.00002 -0.21902
Rh21 0.00000 0.00000 -0.00010
Rh22 -0.00007 0.00000 0.01609
Rh23 -0.00010 0.00000 -0.00072
Rh24 0.00000 0.00000 -0.00018
Rh25 0.00001 0.00000 -0.00042
Rh26 0.00030 0.00000 -0.00014
Rh27 -0.00004 0.00000 0.00125
Rh28 -0.00005 0.00000 -0.00012
Rh29 0.00001 0.00000 -0.00234
Rh30 -0.00003 0.00000 0.00002
Rh31 -0.00001 0.00000 0.00064
Rh32 0.00395 0.00000 0.04919
Au1 0.00000 0.00000 0.00014
Au2 0.00000 0.00000 0.00001
Au3 0.00000 0.00000 0.00017
Au4 0.00000 0.00000 0.00005
Au5 0.00000 0.00000 -0.00016
Au6 0.00000 0.00000 0.00035
Au7 0.00000 0.00000 -0.00017
Au8 0.00000 0.00000 0.00017
Au9 0.00000 0.00000 0.00001
Au10 0.00000 0.00000 -0.00007
Au11 0.00000 0.00000 -0.00016
Au12 0.00000 0.00000 -0.00016

Rh20 moved by -0.00121 0.00000 -0.01495; energy -380373.476323
Ge1 0.00000 0.00000 -0.00180
Ge2 -0.00002 0.00000 0.00001
Ge3 -0.00001 0.00000 -0.00025
Ge4 -0.00042 0.00000 -0.02181
Rh1 -0.00106 0.00000 -0.03450
Rh2 0.00020 0.00000 0.00171
Rh3 -0.00477 0.00000 -0.00032
Rh4 0.00002 0.00000 0.00020
Rh5 -0.00032 0.00000 -0.00763
Rh6 -0.00024 0.00000 -0.01101
Rh7 0.00003 0.00000 0.00074
Rh8 0.00000 0.00000 -0.00069
Rh9 0.00000 0.00000 -0.00028
Rh10 0.00006 0.00000 -0.00003
Rh11 -0.00003 0.00000 0.00034
Rh12 -0.00001 0.00000 0.00042
Rh13 -0.00010 0.00000 -0.00110
Rh14 -0.00007 0.00000 0.00048
Rh15 -0.00087 0.00000 -0.04613
Rh16 0.00001 0.00000 -0.00096
Rh17 -0.00211 0.00000 -0.03450
Rh18 -0.00001 0.00000 -0.00040
Rh19 -0.00004 0.00000 0.00171
Rh20 0.01326 -0.00002 0.21594
Rh21 0.00000 0.00000 0.00020
Rh22 0.00008 0.00000 -0.01549
Rh23 0.00009 0.00000 0.00074
Rh24 0.00000 0.00000 0.00008
Rh25 -0.00001 0.00000 -0.00028
Rh26 -0.00028 0.00000 -0.00003
Rh27 0.00004 0.00000 -0.00128
Rh28 0.00005 0.00000 0.00042
Rh29 -0.00002 0.00000 0.00172
Rh30 0.00003 0.00000 0.00048
Rh31 0.00001 0.00000 -0.00015
Rh32 -0.00350 0.00000 -0.04613
Au1 0.00000 0.00000 0.00017
Au2 0.00000 0.00000 -0.00001
Au3 0.00000 0.00000 -0.00001
Au4 0.00000 0.00000 0.00000
Au5 0.00000 0.00000 -0.00009
Au6 0.00000 0.00000 0.00010
Au7 0.00000 0.00000 -0.00016
Au8 0.00000 0.00000 -0.00001
Au9 0.00000 0.00000 0.00000
Au10 0.00000 0.00000 -0.00018
Au11 0.00000 0.00000 -0.00009
Au12 0.00000 0.00000 -0.00014

Rh22 moved by 0.00121 0.00000 0.01495; energy -380373.476709
Ge1 0.00000 0.00000 -0.00143
Ge2 -0.00001 0.00000 -0.00006
Ge3 -0.00002 0.00000 -0.00057
Ge4 -0.00007 0.00000 -0.00305
Rh1 -0.00005 0.00000 0.00110
Rh2 0.00005 0.00000 0.00138
Rh3 0.00015 0.00000 0.00911
Rh4 0.00000 0.00000 0.00019
Rh5 0.00003 0.00000 0.00165
Rh6 0.00416 0.00000 0.00285
Rh7 -0.00012 0.00000 0.00081
Rh8 0.00004 0.00000 -0.00019
Rh9 -0.00001 0.00000 -0.00027
Rh10 0.00077 0.00000 0.03699
Rh11 0.00007 0.00000 0.00099
Rh12 0.00004 0.00000 -0.00006
Rh13 0.00015 0.00000 0.01403
Rh14 -0.00009 0.00000 -0.00095
Rh15 0.00056 0.00000 0.03413
Rh16 0.00000 0.00000 0.00037
Rh17 0.00029 0.00000 0.00111
Rh18 0.00000 0.00000 -0.00075
Rh19 0.00000 0.00000 0.00138
Rh20 -0.00009 0.00000 0.01546
Rh21 0.00001 0.00000 0.00019
Rh22 -0.01206 0.00002 -0.19724
Rh23 0.00035 0.00000 0.00082
Rh24 -0.00001 0.00000 0.00179
Rh25 0.00000 0.00000 -0.00027
Rh26 0.00314 0.00000 0.03700
Rh27 0.00006 0.00000 -0.00134
Rh28 -0.00001 0.00000 -0.00006
Rh29 -0.00011 0.00000 0.01145
Rh30 -0.00007 0.00000 -0.00095
Rh31 0.00001 0.00000 0.00034
Rh32 0.00283 0.00000 0.03412
Au1 0.00000 0.00000 0.00018
Au2 0.00000 0.00000 0.00001
Au3 0.00000 0.00000 0.00008
Au4 0.00000 0.00000 0.00004
Au5 0.00000 0.00000 -0.00011
Au6 0.00000 0.00000 0.00027
Au7 0.00000 0.00000 -0.00013
Au8 0.00000 0.00000 0.00008
Au9 0.00000 0.00000 0.00001
Au10 0.00000 0.00000 -0.00019
Au11 0.00000 0.00000 -0.00012
Au12 0.00000 0.00000 -0.00017

Rh22 moved by -0.00121 0.00000 -0.01495; energy -380373.476503
Ge1 0.00000 0.00000 -0.00101
Ge2 0.00000 0.00000 0.00075
Ge3 0.00002 0.00000 0.00027
Ge4 0.00007 0.00000 0.00371
Rh1 0.00005 0.00000 -0.00207
Rh2 -0.00005 0.00000 0.00019
Rh3 -0.00016 0.00000 -0.01102
Rh4 0.00000 0.00000 -0.00009
Rh5 -0.00003 0.00000 -0.00019
Rh6 -0.00418 0.00000 -0.00211
Rh7 0.00012 0.00000 -0.00087
Rh8 -0.00004 0.00000 -0.00002
Rh9 0.00001 0.00000 -0.00044
Rh10 -0.00080 0.00000 -0.03473
Rh11 -0.00007 0.00000 -0.00047
Rh12 -0.00005 0.00000 0.00034
Rh13 -0.00013 0.00000 -0.01365
Rh14 0.00008 0.00000 0.00146
Rh15 -0.00054 0.00000 -0.03655
Rh16 0.00000 0.00000 0.00167
Rh17 -0.00030 0.00000 -0.00207
Rh18 0.00000 0.00000 -0.00121
Rh19 0.00000 0.00000 0.00019
Rh20 0.00006 0.00000 -0.01613
Rh21 -0.00001 0.00000 -0.00009
Rh22 0.01211 -0.00002 0.19747
Rh23 -0.00034 0.00000 -0.00087
Rh24 0.00001 0.00000 -0.00190
Rh25 0.00000 0.00000 -0.00044
Rh26 -0.00272 0.00000 -0.03472
Rh27 -0.00006 0.00000 0.00123
Rh28 0.00001 0.00000 0.00034
Rh29 0.00013 0.00000 -0.01192
Rh30 0.00007 0.00000 0.00146
Rh31 0.00000 0.00000 0.00023
Rh32 -0.00326 0.00000 -0.03657
Au1 0.00000 0.00000 0.00013
Au2 0.00000 0.00000 0.00000
Au3 0.00000 0.00000 0.00007
Au4 0.00000 0.00000 0.00001
Au5 0.00000 0.00000 -0.00013
Au6 0.00000 0.00000 0.00018
Au7 0.00000 0.00000 -0.00020
Au8 0.00000 0.00000 0.00007
Au9 0.00000 0.00000 0.00000
Au10 0.00000 0.00000 -0.00007
Au11 0.00000 0.00000 -0.00013
Au12 0.00000 0.00000 -0.00012

Rh24 moved by 0.00121 0.00000 0.01495; energy -380373.476317
Ge1 0.00000 0.00000 -0.00113
Ge2 -0.00001 0.00000 0.00016
Ge3 0.00011 0.00000 0.00280
Ge4 0.00000 0.00000 0.00027
Rh1 0.00000 0.00000 -0.00051
Rh2 0.00000 0.00000 0.00080
Rh3 0.00000 0.00000 -0.00087
Rh4 -0.00001 0.00000 0.00006
Rh5 -0.00001 0.00000 0.00080
Rh6 0.00004 0.00000 -0.00005
Rh7 -0.00010 0.00000 0.00085
Rh8 0.00473 0.00000 -0.00138
Rh9 0.00008 0.00000 0.00289
Rh10 0.00000 0.00000 -0.00094
Rh11 0.00018 0.00000 0.01091
Rh12 0.00063 0.00000 0.03319
Rh13 0.00004 0.00000 0.00044
Rh14 0.00073 0.00000 0.04007
Rh15 0.00002 0.00000 0.00003
Rh16 0.00000 0.00000 0.00111
Rh17 0.00000 0.00000 -0.00051
Rh18 0.00000 0.00000 -0.00101
Rh19 0.00002 0.00000 0.00080
Rh20 0.00000 0.00000 -0.00039
Rh21 0.00001 0.00000 0.00006
Rh22 -0.00002 0.00000 0.00185
Rh23 0.00031 0.00000 0.00085
Rh24 -0.01312 0.00002 -0.19810
Rh25 0.00031 0.00000 0.00289
Rh26 -0.00008 0.00000 -0.00094
Rh27 -0.00009 0.00000 0.01368
Rh28 0.00311 0.00000 0.03320
Rh29 0.00000 0.00000 -0.00199
Rh30 0.00333 0.00000 0.04006
Rh31 -0.00019 0.00000 0.02081
Rh32 -0.00002 0.00000 0.00003
Au1 0.00000 0.00000 0.00011
Au2 0.00000 0.00000 0.00012
Au3 0.00000 0.00000 0.00006
Au4 0.00000 0.00000 -0.00002
Au5 0.00001 0.00000 -0.00005
Au6 -0.00004 0.00000 -0.00063
Au7 0.00000 0.00000 -0.00017
Au8 0.00000 0.00000 0.00006
Au9 0.00000 0.00000 0.00012
Au10 0.00000 0.00000 -0.00022
Au11 -0.00001 0.00000 -0.00005
Au12 0.00003 0.00000 -0.00012

Rh24 moved by -0.00121 0.00000 -0.01495; energy -380373.476870
Ge1 0.00000 0.00000 -0.00131
Ge2 0.00001 0.00000 0.00053
Ge3 -0.00010 0.00000 -0.00284
Ge4 0.00000 0.00000 0.00042
Rh1 -0.00001 0.00000 -0.00055
Rh2 0.00000 0.00000 0.00077
Rh3 0.00000 0.00000 -0.00069
Rh4 0.00001 0.00000 0.00005
Rh5 0.00001 0.00000 0.00074
Rh6 -0.00004 0.00000 0.00082
Rh7 0.00010 0.00000 -0.00088
Rh8 -0.00472 0.00000 0.00081
Rh9 -0.00007 0.00000 -0.00358
Rh10 0.00000 0.00000 0.00088
Rh11 -0.00020 0.00000 -0.01085
Rh12 -0.00066 0.00000 -0.03091
Rh13 -0.00004 0.00000 -0.00037
Rh14 -0.00071 0.00000 -0.04177
Rh15 -0.00002 0.00000 -0.00004
Rh16 0.00000 0.00000 0.00094
Rh17 0.00000 0.00000 -0.00055
Rh18 0.00000 0.00000 -0.00098
Rh19 -0.00002 0.00000 0.00077
Rh20 0.00000 0.00000 -0.00013
Rh21 -0.00001 0.00000 0.00005
Rh22 0.00001 0.00000 -0.00184
Rh23 -0.00032 0.00000 -0.00088
Rh24 0.01320 -0.00002 0.19884
Rh25 -0.00030 0.00000 -0.00358
Rh26 0.00008 0.00000 0.00088
Rh27 0.00006 0.00000 -0.01414
Rh28 -0.00270 0.00000 -0.03090
Rh29 0.00001 0.00000 0.00156
Rh30 -0.00381 0.00000 -0.04178
Rh31 0.00022 0.00000 -0.01998
Rh32 0.00002 0.00000 -0.00004
Au1 -0.00001 0.00000 0.00020
Au2 0.00000 0.00000 -0.00012
Au3 0.00000 0.00000 0.00010
Au4 0.00000 0.00000 0.00007
Au5 -0.00001 0.00000 -0.00020
Au6 0.00004 0.00000 0.00109
Au7 0.00001 0.00000 -0.00015
Au8 0.00000 0.00000 0.00010
Au9 0.00000 0.00000 -0.00012
Au10 0.00000 0.00000 -0.00005
Au11 0.00001 0.00000 -0.00020
Au12 -0.00004 0.00000 -0.00018

Rh27 moved by 0.00121 0.00000 0.01495; energy -380373.476688
Ge1 0.00000 0.00000 -0.00123
Ge2 0.00000 0.00000 0.00021
Ge3 -0.00004 0.00000 0.00150
Ge4 -0.00001 0.00000 0.00005
Rh1 0.00007 0.00000 0.00021
Rh2 0.00000 0.00000 0.00079
Rh3 0.00003 0.00000 -0.00127
Rh4 0.00000 0.00000 -0.00004
Rh5 -0.00001 0.00000 0.00001
Rh6 0.00007 0.00000 0.00133
Rh7 0.00087 0.00000 0.03529
Rh8 0.00023 0.00000 0.01243
Rh9 -0.00002 0.00000 -0.00169
Rh10 -0.00016 0.00000 0.00090
Rh11 0.00407 0.00000 0.00150
Rh12 -0.00010 0.00000 0.00048
Rh13 0.00018 0.00000 0.01381
Rh14 0.00091 0.00000 0.04030
Rh15 -0.00004 0.00000 -0.00100
Rh16 0.00000 0.00000 0.00115
Rh17 0.00001 0.00000 0.00021
Rh18 0.00000 0.00000 -0.00105
Rh19 0.00000 0.00000 0.00079
Rh20 -0.00004 0.00000 0.00102
Rh21 0.00000 0.00000 -0.00004
Rh22 0.00006 0.00000 -0.00128
Rh23 0.00267 0.00000 0.03528
Rh24 -0.00007 0.00000 0.01400
Rh25 -0.00004 0.00000 -0.00169
Rh26 0.00036 0.00000 0.00090
Rh27 -0.01242 0.00002 -0.20247
Rh28 0.00024 0.00000 0.00048
Rh29 -0.00017 0.00000 0.01016
Rh30 0.00331 0.00000 0.04031
Rh31 0.00013 0.00000 -0.00036
Rh32 -0.00009 0.00000 -0.00100
Au1 0.00000 0.00000 0.00020
Au2 0.00000 0.00000 -0.00002
Au3 0.00000 0.00000 0.00012
Au4 0.00000 0.00000 0.00014
Au5 0.00000 0.00000 -0.00024
Au6 0.00003 0.00000 0.00053
Au7 0.00000 0.00000 -0.00016
Au8 0.00000 0.00000 0.00012
Au9 0.00000 0.00000 -0.00002
Au10 0.00000 0.00000 -0.00013
Au11 0.00000 0.00000 -0.00024
Au12 -0.00002 0.00000 -0.00030

Rh27 moved by -0.00121 0.00000 -0.01495; energy -380373.476440
Ge1 0.00000 0.00000 -0.00121
Ge2 0.00000 0.00000 0.00048
Ge3 0.00004 0.00000 -0.00179
Ge4 0.00001 0.00000 0.00064
Rh1 -0.00007 0.00000 -0.00125
Rh2 0.00000 0.00000 0.00078
Rh3 -0.00003 0.00000 -0.00028
Rh4 0.00000 0.00000 0.00014
Rh5 0.00001 0.00000 0.00150
Rh6 -0.00007 0.00000 -0.00060
Rh7 -0.00085 0.00000 -0.03776
Rh8 -0.00019 0.00000 -0.01227
Rh9 0.00002 0.00000 0.00096
Rh10 0.00015 0.00000 -0.00090
Rh11 -0.00409 0.00000 -0.00103
Rh12 0.00011 0.00000 -0.00027
Rh13 -0.00020 0.00000 -0.01404
Rh14 -0.00094 0.00000 -0.03732
Rh15 0.00005 0.00000 0.00097
Rh16 0.00000 0.00000 0.00090
Rh17 0.00000 0.00000 -0.00125
Rh18 0.00000 0.00000 -0.00094
Rh19 0.00000 0.00000 0.00078
Rh20 0.00004 0.00000 -0.00151
Rh21 0.00000 0.00000 0.00014
Rh22 -0.00006 0.00000 0.00128
Rh23 -0.00305 0.00000 -0.03777
Rh24 0.00009 0.00000 -0.01382
Rh25 0.00004 0.00000 0.00095
Rh26 -0.00038 0.00000 -0.00090
Rh27 0.01242 -0.00002 0.20214
Rh28 -0.00023 0.00000 -0.00027
Rh29 0.00015 0.00000 -0.01085
Rh30 -0.00290 0.00000 -0.03731
Rh31 -0.00013 0.00000 0.00094
Rh32 0.00008 0.00000 0.00097
Au1 0.00000 0.00000 0.00011
Au2 0.00000 0.00000 0.00003
Au3 0.00000 0.00000 0.00004
Au4 0.00000 0.00000 -0.00010
Au5 0.00000 0.00000 -0.00001
Au6 -0.00003 0.00000 -0.00007
Au7 0.00000 0.00000 -0.00016
Au8 0.00000 0.00000 0.00004
Au9 0.00000 0.00000 0.00003
Au10 0.00000 0.00000 -0.00013
Au11 0.00000 0.00000 -0.00002
Au12 0.00002 0.00000 0.00000

Rh29 moved by 0.00121 0.00000 0.01495; energy -380373.476519
Ge1 0.00000 0.00000 -0.00129
Ge2 0.00000 0.00000 0.00045
Ge3 0.00003 0.00000 -0.00037
Ge4 0.00002 0.00000 0.00130
Rh1 -0.00002 0.00000 -0.00159
Rh2 -0.00002 0.00000 0.00038
Rh3 0.00002 0.00000 -0.00043
Rh4 -0.00001 0.00000 0.00009
Rh5 -0.00001 0.00000 0.00171
Rh6 0.00023 0.00000 0.01408
Rh7 0.00085 0.00000 0.03805
Rh8 0.00008 0.00000 0.00116
Rh9 0.00003 0.00000 -0.00018
Rh10 0.00089 0.00000 0.03844
Rh11 0.00019 0.00000 0.01496
Rh12 -0.00007 0.00000 -0.00002
Rh13 0.00438 0.00000 0.00104
Rh14 -0.00010 0.00000 0.00072
Rh15 -0.00010 0.00000 0.00101
Rh16 0.00000 0.00000 0.00122
Rh17 -0.00004 0.00000 -0.00159
Rh18 0.00001 0.00000 -0.00100
Rh19 0.00002 0.00000 0.00038
Rh20 0.00002 0.00000 -0.00229
Rh21 0.00000 0.00000 0.00009
Rh22 -0.00013 0.00000 0.01152
Rh23 0.00329 0.00000 0.03806
Rh24 -0.00001 0.00000 -0.00185
Rh25 -0.00003 0.00000 -0.00018
Rh26 0.00305 0.00000 0.03843
Rh27 -0.00014 0.00000 0.01066
Rh28 -0.00004 0.00000 -0.00002
Rh29 -0.01303 0.00002 -0.20476
Rh30 0.00035 0.00000 0.00072
Rh31 0.00000 0.00000 0.00020
Rh32 0.00030 0.00000 0.00101
Au1 0.00000 0.00000 0.00017
Au2 0.00000 0.00000 0.00001
Au3 0.00000 0.00000 0.00010
Au4 0.00000 0.00000 -0.00002
Au5 0.00000 0.00000 -0.00015
Au6 0.00000 0.00000 0.00028
Au7 0.00000 0.00000 -0.00009
Au8 0.00000 0.00000 0.00010
Au9 0.00000 0.00000 0.00001
Au10 0.00000 0.00000 -0.00010
Au11 0.00000 0.00000 -0.00015
Au12 0.00001 0.00000 -0.00029

Rh29 moved by -0.00121 0.00000 -0.01495; energy -380373.476580
Ge1 0.00000 0.00000 -0.00116
Ge2 0.00000 0.00000 0.00023
Ge3 -0.00003 0.00000 0.00008
Ge4 -0.00002 0.00000 -0.00062
Rh1 0.00002 0.00000 0.00051
Rh2 0.00002 0.00000 0.00119
Rh3 -0.00002 0.00000 -0.00113
Rh4 0.00002 0.00000 0.00001
Rh5 0.00001 0.00000 -0.00014
Rh6 -0.00026 0.00000 -0.01366
Rh7 -0.00087 0.00000 -0.03570
Rh8 -0.00008 0.00000 -0.00126
Rh9 -0.00003 0.00000 -0.00053
Rh10 -0.00087 0.00000 -0.04089
Rh11 -0.00016 0.00000 -0.01430
Rh12 0.00007 0.00000 0.00033
Rh13 -0.00437 0.00000 -0.00094
Rh14 0.00010 0.00000 -0.00033
Rh15 0.00009 0.00000 -0.00095
Rh16 0.00000 0.00000 0.00086
Rh17 0.00005 0.00000 0.00051
Rh18 -0.00001 0.00000 -0.00099
Rh19 -0.00002 0.00000 0.00119
Rh20 -0.00001 0.00000 0.00177
Rh21 0.00000 0.00000 0.00001
Rh22 0.00011 0.00000 -0.01185
Rh23 -0.00289 0.00000 -0.03569
Rh24 0.00000 0.00000 0.00171
Rh25 0.00003 0.00000 -0.00053
Rh26 -0.00346 0.00000 -0.04090
Rh27 0.00017 0.00000 -0.01036
Rh28 0.00004 0.00000 0.00033
Rh29 0.01302 -0.00002 0.20427
Rh30 -0.00034 0.00000 -0.00033
Rh31 0.00000 0.00000 0.00027
Rh32 -0.00031 0.00000 -0.00095
Au1 0.00000 0.00000 0.00015
Au2 0.00000 0.00000 0.00000
Au3 0.00000 0.00000 0.00005
Au4 0.00000 0.00000 0.00007
Au5 0.00000 0.00000 -0.00010
Au6 0.00000 0.00000 0.00017
Au7 0.00000 0.00000 -0.00024
Au8 0.00000 0.00000 0.00005
Au9 0.00000 0.00000 0.00000
Au10 0.00000 0.00000 -0.00016
Au11 0.00000 0.00000 -0.00010
Au12 -0.00001 0.00000 -0.00001

Rh31 moved by 0.00121 0.00000 0.01495; energy -380373.476034
Ge1 0.00000 0.00000 -0.00117
Ge2 0.00000 0.00000 0.00045
Ge3 0.00251 0.00000 -0.02719
Ge4 0.00000 0.00000 0.00028
Rh1 0.00001 0.00000 -0.00063
Rh2 0.00000 0.00000 0.00092
Rh3 0.00000 0.00000 -0.00053
Rh4 0.00000 0.00000 -0.00011
Rh5 0.00000 0.00000 0.00051
Rh6 -0.00003 0.00000 0.00009
Rh7 0.00000 0.00000 -0.00069
Rh8 0.00042 0.00000 0.01121
Rh9 -0.00086 -0.00001 0.06843
Rh10 0.00000 0.00000 0.00004
Rh11 -0.00002 0.00000 0.00021
Rh12 -0.00091 0.00000 0.05575
Rh13 0.00002 0.00000 0.00114
Rh14 0.00001 0.00000 -0.00096
Rh15 -0.00002 0.00000 -0.00023
Rh16 0.00000 0.00000 0.00099
Rh17 0.00000 0.00000 -0.00062
Rh18 0.00000 0.00000 -0.00025
Rh19 0.00000 0.00000 0.00092
Rh20 -0.00001 0.00000 0.00013
Rh21 0.00000 0.00000 -0.00011
Rh22 0.00001 0.00000 0.00005
Rh23 -0.00011 0.00000 -0.00069
Rh24 -0.00021 0.00000 0.02038
Rh25 0.00624 -0.00001 0.06845
Rh26 0.00003 0.00000 0.00004
Rh27 0.00013 0.00000 -0.00068
Rh28 0.00454 0.00000 0.05573
Rh29 0.00000 0.00000 -0.00028
Rh30 0.00021 0.00000 -0.00096
Rh31 -0.01199 0.00002 -0.26169
Rh32 0.00002 0.00000 -0.00023
Au1 0.00001 0.00000 0.00063
Au2 0.00000 0.00000 0.00008
Au3 0.00000 0.00000 -0.00014
Au4 0.00000 0.00000 0.00047
Au5 0.00005 0.00000 -0.00043
Au6 0.00016 0.00000 0.00477
Au7 -0.00001 0.00000 -0.00038
Au8 -0.00001 0.00000 -0.00014
Au9 0.00000 0.00000 0.00008
Au10 0.00000 0.00000 -0.00032
Au11 -0.00004 0.00000 -0.00043
Au12 -0.00013 0.00000 0.00713

Rh31 moved by -0.00121 0.00000 -0.01495; energy -380373.476231
Ge1 0.00000 0.00000 -0.00126
Ge2 0.00000 0.00000 0.00024
Ge3 -0.00250 0.00000 0.02686
Ge4 0.00000 0.00000 0.00042
Rh1 -0.00001 0.00000 -0.00041
Rh2 0.00000 0.00000 0.00063
Rh3 0.00000 0.00000 -0.00097
Rh4 0.00000 0.00000 0.00021
Rh5 0.00000 0.00000 0.00100
Rh6 0.00003 0.00000 0.00064
Rh7 0.00001 0.00000 0.00064
Rh8 -0.00044 0.00000 -0.01211
Rh9 0.00080 0.00001 -0.06700
Rh10 0.00000 0.00000 -0.00004
Rh11 0.00001 0.00000 0.00025
Rh12 0.00099 0.00000 -0.05736
Rh13 -0.00002 0.00000 -0.00114
Rh14 -0.00003 0.00000 0.00146
Rh15 0.00002 0.00000 0.00020
Rh16 0.00000 0.00000 0.00106
Rh17 0.00000 0.00000 -0.00041
Rh18 0.00001 0.00000 -0.00174
Rh19 0.00000 0.00000 0.00063
Rh20 0.00001 0.00000 -0.00065
Rh21 0.00000 0.00000 0.00021
Rh22 0.00000 0.00000 -0.00007
Rh23 0.00011 0.00000 0.00064
Rh24 0.00019 0.00000 -0.02040
Rh25 -0.00559 0.00001 -0.06698
Rh26 -0.00003 0.00000 -0.00004
Rh27 -0.00013 0.00000 0.00062
Rh28 -0.00508 0.00000 -0.05738
Rh29 0.00000 0.00000 -0.00022
Rh30 -0.00022 0.00000 0.00146
Rh31 0.01190 -0.00002 0.26197
Rh32 -0.00002 0.00000 0.00020
Au1 -0.00001 0.00000 -0.00033
Au2 0.00000 0.00000 -0.00009
Au3 0.00000 0.00000 0.00028
Au4 0.00000 0.00000 -0.00040
Au5 -0.00004 0.00000 0.00017
Au6 -0.00015 0.00000 -0.00408
Au7 0.00001 0.00000 0.00009
Au8 0.00001 0.00000 0.00028
Au9 0.00001 0.00000 -0.00009
Au10 0.00000 0.00000 0.00007
Au11 0.00004 0.00000 0.00017
Au12 0.00014 0.00000 -0.00724

Au1 moved by 0.00121 0.00000 0.01495; energy -380373.477537
Ge1 0.00001 0.00000 -0.00095
Ge2 0.00000 0.00000 0.00028
Ge3 -0.00001 0.00000 -0.00066
Ge4 0.00000 0.00000 0.00028
Rh1 0.00000 0.00000 -0.00051
Rh2 0.00000 0.00000 0.00088
Rh3 0.00000 0.00000 -0.00080
Rh4 -0.00001 0.00000 0.00005
Rh5 0.00000 0.00000 0.00077
Rh6 0.00000 0.00000 0.00032
Rh7 0.00000 0.00000 -0.00005
Rh8 0.00000 0.00000 -0.00024
Rh9 0.00002 0.00000 -0.00038
Rh10 0.00000 0.00000 -0.00002
Rh11 0.00000 0.00000 0.00020
Rh12 0.00000 0.00000 0.00041
Rh13 0.00000 0.00000 0.00000
Rh14 0.00000 0.00000 0.00027
Rh15 0.00000 0.00000 -0.00001
Rh16 0.00000 0.00000 0.00100
Rh17 0.00000 0.00000 -0.00051
Rh18 -0.00003 0.00000 -0.00161
Rh19 0.00000 0.00000 0.00088
Rh20 0.00000 0.00000 -0.00026
Rh21 0.00001 0.00000 0.00005
Rh22 0.00000 0.00000 0.00005
Rh23 0.00000 0.00000 -0.00005
Rh24 0.00000 0.00000 -0.00012
Rh25 -0.00001 0.00000 -0.00038
Rh26 0.00000 0.00000 -0.00002
Rh27 0.00000 0.00000 0.00005
Rh28 0.00001 0.00000 0.00041
Rh29 0.00000 0.00000 -0.00023
Rh30 -0.00001 0.00000 0.00027
Rh31 0.00001 0.00000 0.00073
Rh32 0.00000 0.00000 -0.00001
Au1 -0.01229 0.00001 -0.07319
Au2 0.00159 0.00000 0.02779
Au3 0.00005 0.00000 0.00019
Au4 -0.00010 0.00000 -0.00074
Au5 0.00112 0.00000 0.02238
Au6 0.00002 0.00000 0.00318
Au7 0.01118 0.00000 -0.03171
Au8 -0.00002 0.00000 0.00019
Au9 -0.00079 0.00000 0.02779
Au10 0.00002 0.00000 0.00235
Au11 -0.00068 0.00000 0.02238
Au12 -0.00011 0.00000 -0.00069

Au1 moved by -0.00121 0.00000 -0.01495; energy -380373.477546
Ge1 -0.00001 0.00000 -0.00151
Ge2 0.00000 0.00000 0.00043
Ge3 0.00001 0.00000 0.00039
Ge4 0.00000 0.00000 0.00040
Rh1 0.00000 0.00000 -0.00055
Rh2 0.00000 0.00000 0.00067
Rh3 0.00000 0.00000 -0.00077
Rh4 0.00001 0.00000 0.00006
Rh5 0.00000 0.00000 0.00079
Rh6 0.00000 0.00000 0.00036
Rh7 0.00000 0.00000 -0.00004
Rh8 0.00000 0.00000 0.00004
Rh9 -0.00002 0.00000 -0.00033
Rh10 0.00000 0.00000 -0.00001
Rh11 0.00000 0.00000 0.00020
Rh12 0.00000 0.00000 -0.00010
Rh13 0.00000 0.00000 0.00003
Rh14 0.00000 0.00000 0.00027
Rh15 0.00000 0.00000 -0.00001
Rh16 0.00000 0.00000 0.00105
Rh17 0.00000 0.00000 -0.00055
Rh18 0.00003 0.00000 -0.00034
Rh19 0.00000 0.00000 0.00067
Rh20 0.00000 0.00000 -0.00024
Rh21 -0.00001 0.00000 0.00006
Rh22 0.00000 0.00000 0.00001
Rh23 0.00000 0.00000 -0.00004
Rh24 0.00000 0.00000 -0.00003
Rh25 0.00001 0.00000 -0.00033
Rh26 0.00000 0.00000 -0.00001
Rh27 0.00000 0.00000 -0.00005
Rh28 -0.00001 0.00000 -0.00010
Rh29 0.00000 0.00000 -0.00025
Rh30 0.00001 0.00000 0.00027
Rh31 -0.00002 0.00000 -0.00023
Rh32 0.00000 0.00000 -0.00001
Au1 0.01230 -0.00001 0.07303
Au2 -0.00139 0.00000 -0.02633
Au3 -0.00005 0.00000 -0.00003
Au4 0.00010 0.00000 0.00080
Au5 -0.00128 0.00000 -0.02386
Au6 -0.00002 0.00000 -0.00275
Au7 -0.01123 0.00000 0.03138
Au8 0.00002 0.00000 -0.00003
Au9 0.00074 0.00000 -0.02633
Au10 -0.00002 0.00000 -0.00260
Au11 0.00073 0.00000 -0.02385
Au12 0.00011 0.00000 0.00037

Au2 moved by 0.00121 0.00121 0.01490; energy -380373.477542
Ge1 0.00002 -0.00001 -0.00087
Ge2 0.00000 0.00000 0.00030
Ge3 -0.00002 0.00002 -0.00029
Ge4 0.00000 0.00000 0.00033
Rh1 0.00000 0.00000 -0.00054
Rh2 0.00000 0.00000 0.00070
Rh3 0.00000 0.00000 -0.00078
Rh4 -0.00001 -0.00001 0.00006
Rh5 0.00000 0.00000 0.00081
Rh6 0.00000 0.00000 0.00036
Rh7 0.00000 0.00000 -0.00008
Rh8 0.00000 0.00000 -0.00019
Rh9 0.00004 -0.00001 0.00078
Rh10 0.00000 0.00000 -0.00001
Rh11 0.00000 0.00000 0.00024
Rh12 0.00000 -0.00001 0.00016
Rh13 0.00000 0.00000 0.00000
Rh14 0.00000 0.00000 0.00029
Rh15 0.00000 0.00000 -0.00003
Rh16 0.00000 0.00000 0.00108
Rh17 0.00000 0.00000 -0.00052
Rh18 -0.00003 0.00004 -0.00113
Rh19 0.00000 0.00000 0.00079
Rh20 0.00000 0.00000 -0.00024
Rh21 0.00001 0.00001 0.00017
Rh22 0.00000 0.00000 0.00003
Rh23 0.00000 0.00000 0.00001
Rh24 0.00000 0.00000 0.00004
Rh25 0.00001 -0.00003 -0.00123
Rh26 0.00000 0.00000 -0.00003
Rh27 0.00000 0.00000 -0.00002
Rh28 0.00001 0.00000 0.00016
Rh29 0.00000 0.00000 -0.00024
Rh30 0.00000 0.00000 0.00022
Rh31 0.00000 0.00000 0.00034
Rh32 0.00000 0.00000 -0.00002
Au1 0.00139 -0.00072 0.02640
Au2 -0.01187 -0.01254 -0.07078
Au3 0.00006 0.00000 0.00295
Au4 0.00100 -0.00063 0.01960
Au5 -0.00013 -0.00012 -0.00062
Au6 0.00002 -0.00002 0.00031
Au7 -0.00070 0.00113 0.02134
Au8 -0.00012 -0.00015 -0.00040
Au9 0.01117 0.01115 -0.03135
Au10 -0.00087 0.00187 0.02960
Au11 0.00003 0.00003 0.00250
Au12 -0.00002 0.00001 -0.00019

Au2 moved by -0.00121 -0.00121 -0.01490; energy -380373.477566
Ge1 -0.00002 0.00001 -0.00157
Ge2 0.00000 0.00000 0.00040
Ge3 0.00002 -0.00002 0.00002
Ge4 0.00000 0.00000 0.00036
Rh1 0.00000 0.00000 -0.00052
Rh2 0.00000 0.00000 0.00085
Rh3 0.00000 0.00000 -0.00079
Rh4 0.00001 0.00001 0.00004
Rh5 0.00000 0.00000 0.00076
Rh6 0.00000 0.00000 0.00032
Rh7 0.00000 0.00000 -0.00001
Rh8 0.00000 0.00000 -0.00001
Rh9 -0.00005 0.00001 -0.00149
Rh10 0.00000 0.00000 -0.00001
Rh11 0.00000 0.00000 0.00015
Rh12 0.00000 0.00001 0.00014
Rh13 0.00000 0.00000 0.00003
Rh14 0.00000 0.00000 0.00025
Rh15 0.00000 0.00000 0.00001
Rh16 0.00000 0.00000 0.00098
Rh17 0.00000 0.00000 -0.00054
Rh18 0.00002 -0.00003 -0.00084
Rh19 0.00000 0.00000 0.00076
Rh20 0.00000 0.00000 -0.00026
Rh21 -0.00001 -0.00001 -0.00006
Rh22 0.00000 0.00000 0.00002
Rh23 0.00000 0.00000 -0.00009
Rh24 0.00000 0.00000 -0.00020
Rh25 -0.00001 0.00003 0.00051
Rh26 0.00000 0.00000 0.00000
Rh27 0.00000 0.00000 0.00003
Rh28 -0.00001 0.00000 0.00013
Rh29 0.00000 0.00000 -0.00025
Rh30 0.00000 0.00000 0.00032
Rh31 0.00000 0.00001 0.00017
Rh32 0.00000 0.00000 -0.00001
Au1 -0.00159 0.00078 -0.02755
Au2 0.01195 0.01246 0.07085
Au3 -0.00006 0.00000 -0.00278
Au4 -0.00087 0.00058 -0.01850
Au5 0.00014 0.00012 0.00035
Au6 -0.00002 0.00002 0.00013
Au7 0.00075 -0.00128 -0.02286
Au8 0.00011 0.00014 0.00057
Au9 -0.01116 -0.01115 0.03135
Au10 0.00081 -0.00164 -0.02831
Au11 -0.00003 -0.00003 -0.00276
Au12 0.00002 -0.00002 -0.00011
```
